# Thermoelectric transport: KLuBr4, polymorph S4

The nominal charges in KLuBr4 are K +1, Lu +3 and Br -1.

Seebeck coefficient from the bands alone at 300 K, by net doping, for S4 with a gap of 7.03 eV, in μV/K (VASP, r²SCAN without spin–orbit coupling; BoltzTraP2; ± is the largest change with a tenth of the k-points left out)
| State | Carriers | 10¹⁸ per cm³ | 10¹⁹ | 10²⁰ | 10¹⁹, with the rate following the density of states |
| --- | --- | --- | --- | --- | --- |
| S4 | holes (too heavy for band transport) | +635 | +437 ± 1 | +243 | +364 |
| S4 | electrons (too heavy for band transport) | −706 | −507 ± 1 | −309 | −491 |

No power factor or zT
Neither is given for holes and electrons, since their scattering wasn't calculated.
